# Phonons of F1-1 in DFT: Y2Si3Se3F30

Calculated with VASP (r²SCAN+rVV10) and phonopy.

## The displacements

| Run | Atom | Displacement (Å) | Energy above the undisplaced cell (meV) | Restoring force over displacement (eV/Å²) | Electronic steps |
| --- | --- | --- | --- | --- | --- |
| 1 | F 1 | 0.0109 −0.0167 0.0001 | 5.73 | 26.609 | 14 |
| 2 | F 1 | 0.0142 0.0140 −0.0002 | 0.95 | 5.235 | 13 |
| 3 | F 1 | 0.0017 0.0016 0.0199 | 1.43 | 7.646 | 14 |
| 4 | F 3 | 0.0109 −0.0167 0.0001 | 1.95 | 10.195 | 14 |
| 5 | F 3 | 0.0142 0.0140 −0.0002 | 2.26 | 10.787 | 14 |
| 6 | F 3 | 0.0017 0.0016 0.0199 | 0.75 | 3.482 | 14 |
| 7 | F 5 | 0.0109 −0.0167 0.0001 | 0.70 | 3.770 | 14 |
| 8 | F 5 | 0.0142 0.0140 −0.0002 | 5.77 | 27.747 | 14 |
| 9 | F 5 | 0.0017 0.0016 0.0199 | 0.95 | 4.962 | 14 |
| 10 | F 7 | 0.0109 −0.0167 0.0001 | 2.03 | 9.974 | 14 |
| 11 | F 7 | 0.0142 0.0140 −0.0002 | 1.94 | 9.925 | 14 |
| 12 | F 7 | 0.0017 0.0016 0.0199 | 1.77 | 9.394 | 14 |
| 13 | F 9 | 0.0109 −0.0167 0.0001 | 3.49 | 15.692 | 14 |
| 14 | F 9 | 0.0142 0.0140 −0.0002 | 2.42 | 10.702 | 14 |
| 15 | F 9 | 0.0017 0.0016 0.0199 | 3.55 | 17.527 | 14 |
| 16 | F 11 | 0.0109 −0.0167 0.0001 | 2.91 | 16.130 | 14 |
| 17 | F 11 | 0.0142 0.0140 −0.0002 | 6.48 | 30.486 | 14 |
| 18 | F 11 | 0.0017 0.0016 0.0199 | 0.92 | 3.887 | 14 |
| 19 | F 13 | 0.0109 −0.0167 0.0001 | 1.44 | 6.463 | 14 |
| 20 | F 13 | 0.0142 0.0140 −0.0002 | 2.38 | 10.251 | 14 |
| 21 | F 13 | 0.0017 0.0016 0.0199 | 3.76 | 19.228 | 14 |
| 22 | F 15 | 0.0109 −0.0167 0.0001 | 1.02 | 4.557 | 14 |
| 23 | F 15 | 0.0142 0.0140 −0.0002 | 0.59 | 3.103 | 14 |
| 24 | F 15 | 0.0017 0.0016 0.0199 | 2.70 | 12.070 | 14 |
| 25 | F 17 | 0.0109 −0.0167 0.0001 | 1.49 | 7.906 | 14 |
| 26 | F 17 | 0.0142 0.0140 −0.0002 | 1.66 | 7.616 | 14 |
| 27 | F 17 | 0.0017 0.0016 0.0199 | 4.22 | 20.981 | 14 |
| 28 | F 19 | 0.0109 −0.0167 0.0001 | 1.89 | 8.067 | 14 |
| 29 | F 19 | 0.0142 0.0140 −0.0002 | 0.96 | 6.251 | 14 |
| 30 | F 19 | 0.0017 0.0016 0.0199 | 4.46 | 22.072 | 14 |
| 31 | F 21 | 0.0109 −0.0167 0.0001 | 1.34 | 6.914 | 14 |
| 32 | F 21 | 0.0142 0.0140 −0.0002 | 0.94 | 6.040 | 14 |
| 33 | F 21 | 0.0017 0.0016 0.0199 | 5.26 | 25.545 | 14 |
| 34 | F 23 | 0.0109 −0.0167 0.0001 | 3.00 | 15.083 | 14 |
| 35 | F 23 | 0.0142 0.0140 −0.0002 | 3.37 | 16.669 | 14 |
| 36 | F 23 | 0.0017 0.0016 0.0199 | 1.45 | 6.844 | 14 |
| 37 | F 25 | 0.0109 −0.0167 0.0001 | 6.60 | 30.831 | 14 |
| 38 | F 25 | 0.0142 0.0140 −0.0002 | 0.71 | 3.445 | 14 |
| 39 | F 25 | 0.0017 0.0016 0.0199 | 1.87 | 9.469 | 14 |
| 40 | F 27 | 0.0109 −0.0167 0.0001 | 1.86 | 9.233 | 14 |
| 41 | F 27 | 0.0142 0.0140 −0.0002 | 4.02 | 20.586 | 14 |
| 42 | F 27 | 0.0017 0.0016 0.0199 | 1.93 | 10.549 | 14 |
| 43 | F 29 | 0.0109 −0.0167 0.0001 | 0.62 | 5.146 | 14 |
| 44 | F 29 | 0.0142 0.0140 −0.0002 | 0.53 | 3.628 | 14 |
| 45 | F 29 | 0.0017 0.0016 0.0199 | 3.22 | 17.756 | 14 |
| 46 | F 31 | 0.0109 −0.0167 0.0001 | 0.87 | 4.981 | 14 |
| 47 | F 31 | 0.0142 0.0140 −0.0002 | 1.44 | 6.130 | 14 |
| 48 | F 31 | 0.0017 0.0016 0.0199 | 7.78 | 38.715 | 14 |
| 49 | F 33 | 0.0109 −0.0167 0.0001 | 3.02 | 16.578 | 14 |
| 50 | F 33 | 0.0142 0.0140 −0.0002 | 1.44 | 9.843 | 14 |
| 51 | F 33 | 0.0017 0.0016 0.0199 | 1.86 | 9.938 | 14 |
| 52 | F 35 | 0.0109 −0.0167 0.0001 | 1.61 | 7.741 | 14 |
| 53 | F 35 | 0.0142 0.0140 −0.0002 | 1.94 | 10.131 | 14 |
| 54 | F 35 | 0.0017 0.0016 0.0199 | 0.82 | 4.059 | 14 |
| 55 | F 37 | 0.0109 −0.0167 0.0001 | 1.96 | 9.439 | 14 |
| 56 | F 37 | 0.0142 0.0140 −0.0002 | 0.64 | 3.187 | 14 |
| 57 | F 37 | 0.0017 0.0016 0.0199 | 1.68 | 8.213 | 14 |
| 58 | F 39 | 0.0109 −0.0167 0.0001 | 1.92 | 12.412 | 14 |
| 59 | F 39 | 0.0142 0.0140 −0.0002 | 3.28 | 17.342 | 14 |
| 60 | F 39 | 0.0017 0.0016 0.0199 | 1.21 | 6.366 | 14 |
| 61 | F 41 | 0.0109 −0.0167 0.0001 | 1.07 | 5.535 | 14 |
| 62 | F 41 | 0.0142 0.0140 −0.0002 | 1.10 | 4.682 | 14 |
| 63 | F 41 | 0.0017 0.0016 0.0199 | 1.58 | 8.719 | 14 |
| 64 | F 43 | 0.0109 −0.0167 0.0001 | 2.05 | 8.380 | 14 |
| 65 | F 43 | 0.0142 0.0140 −0.0002 | 1.82 | 10.991 | 14 |
| 66 | F 43 | 0.0017 0.0016 0.0199 | 2.79 | 11.626 | 14 |
| 67 | F 45 | 0.0109 −0.0167 0.0001 | 3.42 | 17.225 | 14 |
| 68 | F 45 | 0.0142 0.0140 −0.0002 | 3.28 | 15.647 | 14 |
| 69 | F 45 | 0.0017 0.0016 0.0199 | 1.34 | 6.183 | 14 |
| 70 | F 47 | 0.0109 −0.0167 0.0001 | 3.31 | 17.439 | 14 |
| 71 | F 47 | 0.0142 0.0140 −0.0002 | 3.39 | 16.903 | 14 |
| 72 | F 47 | 0.0017 0.0016 0.0199 | 1.20 | 5.781 | 14 |
| 73 | F 49 | 0.0109 −0.0167 0.0001 | 1.86 | 9.433 | 14 |
| 74 | F 49 | 0.0142 0.0140 −0.0002 | 0.75 | 3.450 | 14 |
| 75 | F 49 | 0.0017 0.0016 0.0199 | 1.87 | 8.498 | 14 |
| 76 | F 51 | 0.0109 −0.0167 0.0001 | 2.67 | 13.509 | 14 |
| 77 | F 51 | 0.0142 0.0140 −0.0002 | 3.14 | 16.099 | 14 |
| 78 | F 51 | 0.0017 0.0016 0.0199 | 1.66 | 6.675 | 14 |
| 79 | F 53 | 0.0109 −0.0167 0.0001 | 2.29 | 11.629 | 14 |
| 80 | F 53 | 0.0142 0.0140 −0.0002 | 2.21 | 11.385 | 14 |
| 81 | F 53 | 0.0017 0.0016 0.0199 | 1.89 | 10.476 | 14 |
| 82 | F 55 | 0.0109 −0.0167 0.0001 | 2.17 | 10.968 | 14 |
| 83 | F 55 | 0.0142 0.0140 −0.0002 | 2.92 | 14.281 | 14 |
| 84 | F 55 | 0.0017 0.0016 0.0199 | 1.23 | 6.600 | 14 |
| 85 | F 57 | 0.0109 −0.0167 0.0001 | 1.79 | 8.594 | 14 |
| 86 | F 57 | 0.0142 0.0140 −0.0002 | 1.75 | 7.717 | 14 |
| 87 | F 57 | 0.0017 0.0016 0.0199 | 3.60 | 19.618 | 14 |
| 88 | F 59 | 0.0109 −0.0167 0.0001 | 2.22 | 10.476 | 14 |
| 89 | F 59 | 0.0142 0.0140 −0.0002 | 2.92 | 14.453 | 14 |
| 90 | F 59 | 0.0017 0.0016 0.0199 | 1.79 | 6.839 | 14 |
| 91 | Si 61 | 0.0109 −0.0167 0.0001 | 11.20 | 55.996 | 14 |
| 92 | Si 61 | 0.0142 0.0140 −0.0002 | 11.26 | 58.406 | 14 |
| 93 | Si 61 | 0.0017 0.0016 0.0199 | 10.38 | 52.292 | 14 |
| 94 | Si 63 | 0.0109 −0.0167 0.0001 | 7.59 | 38.355 | 14 |
| 95 | Si 63 | 0.0142 0.0140 −0.0002 | 7.70 | 38.157 | 14 |
| 96 | Si 63 | 0.0017 0.0016 0.0199 | 8.42 | 42.175 | 14 |
| 97 | Si 65 | 0.0109 −0.0167 0.0001 | 7.42 | 37.278 | 14 |
| 98 | Si 65 | 0.0142 0.0140 −0.0002 | 7.36 | 36.633 | 14 |
| 99 | Si 65 | 0.0017 0.0016 0.0199 | 8.45 | 42.652 | 14 |
| 100 | Se 67 | 0.0109 −0.0167 0.0001 | 7.06 | 32.829 | 14 |
| 101 | Se 67 | 0.0142 0.0140 −0.0002 | 6.67 | 33.017 | 14 |
| 102 | Se 67 | 0.0017 0.0016 0.0199 | 7.73 | 37.980 | 14 |
| 103 | Se 69 | 0.0109 −0.0167 0.0001 | 7.60 | 38.007 | 14 |
| 104 | Se 69 | 0.0142 0.0140 −0.0002 | 7.67 | 39.669 | 14 |
| 105 | Se 69 | 0.0017 0.0016 0.0199 | 6.81 | 30.377 | 14 |
| 106 | Se 71 | 0.0109 −0.0167 0.0001 | 7.30 | 36.517 | 14 |
| 107 | Se 71 | 0.0142 0.0140 −0.0002 | 7.33 | 34.742 | 14 |
| 108 | Se 71 | 0.0017 0.0016 0.0199 | 6.96 | 36.932 | 14 |
| 109 | Y 73 | 0.0109 −0.0167 0.0001 | 3.77 | 19.512 | 14 |
| 110 | Y 73 | 0.0142 0.0140 −0.0002 | 2.79 | 13.752 | 14 |
| 111 | Y 73 | 0.0017 0.0016 0.0199 | 3.26 | 16.385 | 14 |
| 112 | Y 75 | 0.0109 −0.0167 0.0001 | 4.16 | 20.355 | 14 |
| 113 | Y 75 | 0.0142 0.0140 −0.0002 | 2.93 | 14.517 | 14 |
| 114 | Y 75 | 0.0017 0.0016 0.0199 | 2.98 | 15.546 | 14 |
| 115 | F 1 | −0.0109 0.0167 −0.0001 | 5.52 | 29.440 | 14 |
| 116 | F 1 | −0.0142 −0.0140 0.0002 | 1.19 | 5.325 | 14 |
| 117 | F 1 | −0.0017 −0.0016 −0.0199 | 1.54 | 7.648 | 14 |
| 118 | F 3 | −0.0109 0.0167 −0.0001 | 2.13 | 9.571 | 14 |
| 119 | F 3 | −0.0142 −0.0140 0.0002 | 2.25 | 11.731 | 14 |
| 120 | F 3 | −0.0017 −0.0016 −0.0199 | 0.66 | 3.617 | 14 |
| 121 | F 5 | −0.0109 0.0167 −0.0001 | 0.85 | 3.743 | 14 |
| 122 | F 5 | −0.0142 −0.0140 0.0002 | 6.06 | 31.048 | 14 |
| 123 | F 5 | −0.0017 −0.0016 −0.0199 | 1.09 | 5.038 | 14 |
| 124 | F 7 | −0.0109 0.0167 −0.0001 | 2.02 | 10.253 | 14 |
| 125 | F 7 | −0.0142 −0.0140 0.0002 | 2.18 | 10.516 | 14 |
| 126 | F 7 | −0.0017 −0.0016 −0.0199 | 1.79 | 9.111 | 14 |
| 127 | F 9 | −0.0109 0.0167 −0.0001 | 2.68 | 14.915 | 14 |
| 128 | F 9 | −0.0142 −0.0140 0.0002 | 1.97 | 10.917 | 14 |
| 129 | F 9 | −0.0017 −0.0016 −0.0199 | 3.71 | 18.763 | 14 |
| 130 | F 11 | −0.0109 0.0167 −0.0001 | 3.43 | 15.584 | 14 |
| 131 | F 11 | −0.0142 −0.0140 0.0002 | 6.29 | 33.470 | 14 |
| 132 | F 11 | −0.0017 −0.0016 −0.0199 | 0.61 | 3.839 | 14 |
| 133 | F 13 | −0.0109 0.0167 −0.0001 | 1.15 | 6.427 | 14 |
| 134 | F 13 | −0.0142 −0.0140 0.0002 | 1.85 | 10.413 | 14 |
| 135 | F 13 | −0.0017 −0.0016 −0.0199 | 3.71 | 17.997 | 14 |
| 136 | F 15 | −0.0109 0.0167 −0.0001 | 0.86 | 4.488 | 14 |
| 137 | F 15 | −0.0142 −0.0140 0.0002 | 0.70 | 2.929 | 14 |
| 138 | F 15 | −0.0017 −0.0016 −0.0199 | 2.17 | 12.193 | 14 |
| 139 | F 17 | −0.0109 0.0167 −0.0001 | 1.69 | 8.071 | 14 |
| 140 | F 17 | −0.0142 −0.0140 0.0002 | 1.41 | 7.666 | 14 |
| 141 | F 17 | −0.0017 −0.0016 −0.0199 | 3.72 | 19.044 | 14 |
| 142 | F 19 | −0.0109 0.0167 −0.0001 | 1.35 | 7.982 | 14 |
| 143 | F 19 | −0.0142 −0.0140 0.0002 | 1.50 | 6.192 | 14 |
| 144 | F 19 | −0.0017 −0.0016 −0.0199 | 4.84 | 24.519 | 14 |
| 145 | F 21 | −0.0109 0.0167 −0.0001 | 1.53 | 6.949 | 14 |
| 146 | F 21 | −0.0142 −0.0140 0.0002 | 1.46 | 6.041 | 14 |
| 147 | F 21 | −0.0017 −0.0016 −0.0199 | 4.41 | 22.982 | 14 |
| 148 | F 23 | −0.0109 0.0167 −0.0001 | 2.85 | 13.989 | 14 |
| 149 | F 23 | −0.0142 −0.0140 0.0002 | 3.45 | 17.253 | 14 |
| 150 | F 23 | −0.0017 −0.0016 −0.0199 | 1.37 | 6.811 | 14 |
| 151 | F 25 | −0.0109 0.0167 −0.0001 | 6.27 | 33.657 | 14 |
| 152 | F 25 | −0.0142 −0.0140 0.0002 | 0.70 | 3.285 | 14 |
| 153 | F 25 | −0.0017 −0.0016 −0.0199 | 1.86 | 9.368 | 14 |
| 154 | F 27 | −0.0109 0.0167 −0.0001 | 1.85 | 9.324 | 14 |
| 155 | F 27 | −0.0142 −0.0140 0.0002 | 4.03 | 19.674 | 14 |
| 156 | F 27 | −0.0017 −0.0016 −0.0199 | 2.24 | 10.413 | 14 |
| 157 | F 29 | −0.0109 0.0167 −0.0001 | 1.41 | 5.118 | 14 |
| 158 | F 29 | −0.0142 −0.0140 0.0002 | 1.00 | 3.545 | 14 |
| 159 | F 29 | −0.0017 −0.0016 −0.0199 | 3.53 | 15.949 | 14 |
| 160 | F 31 | −0.0109 0.0167 −0.0001 | 1.06 | 4.796 | 14 |
| 161 | F 31 | −0.0142 −0.0140 0.0002 | 1.04 | 6.242 | 14 |
| 162 | F 31 | −0.0017 −0.0016 −0.0199 | 6.91 | 34.796 | 14 |
| 163 | F 33 | −0.0109 0.0167 −0.0001 | 3.42 | 15.622 | 14 |
| 164 | F 33 | −0.0142 −0.0140 0.0002 | 2.44 | 9.581 | 14 |
| 165 | F 33 | −0.0017 −0.0016 −0.0199 | 2.08 | 9.666 | 14 |
| 166 | F 35 | −0.0109 0.0167 −0.0001 | 1.62 | 8.295 | 14 |
| 167 | F 35 | −0.0142 −0.0140 0.0002 | 2.05 | 9.424 | 14 |
| 168 | F 35 | −0.0017 −0.0016 −0.0199 | 0.85 | 4.113 | 14 |
| 169 | F 37 | −0.0109 0.0167 −0.0001 | 1.89 | 9.816 | 14 |
| 170 | F 37 | −0.0142 −0.0140 0.0002 | 0.67 | 3.130 | 14 |
| 171 | F 37 | −0.0017 −0.0016 −0.0199 | 1.69 | 8.679 | 14 |
| 172 | F 39 | −0.0109 0.0167 −0.0001 | 2.98 | 12.023 | 14 |
| 173 | F 39 | −0.0142 −0.0140 0.0002 | 3.47 | 16.311 | 14 |
| 174 | F 39 | −0.0017 −0.0016 −0.0199 | 1.28 | 6.380 | 14 |
| 175 | F 41 | −0.0109 0.0167 −0.0001 | 1.15 | 5.499 | 14 |
| 176 | F 41 | −0.0142 −0.0140 0.0002 | 0.80 | 4.788 | 14 |
| 177 | F 41 | −0.0017 −0.0016 −0.0199 | 2.02 | 8.988 | 14 |
| 178 | F 43 | −0.0109 0.0167 −0.0001 | 1.36 | 8.620 | 14 |
| 179 | F 43 | −0.0142 −0.0140 0.0002 | 2.52 | 10.568 | 14 |
| 180 | F 43 | −0.0017 −0.0016 −0.0199 | 2.05 | 12.299 | 14 |
| 181 | F 45 | −0.0109 0.0167 −0.0001 | 3.29 | 16.259 | 14 |
| 182 | F 45 | −0.0142 −0.0140 0.0002 | 3.18 | 16.545 | 13 |
| 183 | F 45 | −0.0017 −0.0016 −0.0199 | 1.21 | 6.321 | 14 |
| 184 | F 47 | −0.0109 0.0167 −0.0001 | 3.83 | 18.209 | 14 |
| 185 | F 47 | −0.0142 −0.0140 0.0002 | 3.19 | 15.983 | 14 |
| 186 | F 47 | −0.0017 −0.0016 −0.0199 | 1.15 | 5.843 | 14 |
| 187 | F 49 | −0.0109 0.0167 −0.0001 | 1.83 | 9.082 | 14 |
| 188 | F 49 | −0.0142 −0.0140 0.0002 | 0.66 | 3.483 | 14 |
| 189 | F 49 | −0.0017 −0.0016 −0.0199 | 1.45 | 8.187 | 14 |
| 190 | F 51 | −0.0109 0.0167 −0.0001 | 2.91 | 14.478 | 14 |
| 191 | F 51 | −0.0142 −0.0140 0.0002 | 3.18 | 15.467 | 14 |
| 192 | F 51 | −0.0017 −0.0016 −0.0199 | 1.02 | 6.727 | 14 |
| 193 | F 53 | −0.0109 0.0167 −0.0001 | 2.30 | 11.258 | 14 |
| 194 | F 53 | −0.0142 −0.0140 0.0002 | 2.23 | 10.813 | 14 |
| 195 | F 53 | −0.0017 −0.0016 −0.0199 | 2.34 | 10.641 | 14 |
| 196 | F 55 | −0.0109 0.0167 −0.0001 | 2.30 | 11.338 | 14 |
| 197 | F 55 | −0.0142 −0.0140 0.0002 | 2.85 | 14.564 | 14 |
| 198 | F 55 | −0.0017 −0.0016 −0.0199 | 1.36 | 6.459 | 14 |
| 199 | F 57 | −0.0109 0.0167 −0.0001 | 1.67 | 8.621 | 14 |
| 200 | F 57 | −0.0142 −0.0140 0.0002 | 1.33 | 7.693 | 14 |
| 201 | F 57 | −0.0017 −0.0016 −0.0199 | 4.57 | 21.554 | 14 |
| 202 | F 59 | −0.0109 0.0167 −0.0001 | 1.90 | 10.168 | 14 |
| 203 | F 59 | −0.0142 −0.0140 0.0002 | 2.82 | 14.111 | 14 |
| 204 | F 59 | −0.0017 −0.0016 −0.0199 | 0.97 | 6.939 | 14 |
| 205 | Si 61 | −0.0109 0.0167 −0.0001 | 10.68 | 53.541 | 14 |
| 206 | Si 61 | −0.0142 −0.0140 0.0002 | 11.63 | 56.146 | 14 |
| 207 | Si 61 | −0.0017 −0.0016 −0.0199 | 11.38 | 56.598 | 14 |
| 208 | Si 63 | −0.0109 0.0167 −0.0001 | 7.76 | 38.342 | 14 |
| 209 | Si 63 | −0.0142 −0.0140 0.0002 | 7.59 | 38.278 | 14 |
| 210 | Si 63 | −0.0017 −0.0016 −0.0199 | 8.32 | 41.533 | 14 |
| 211 | Si 65 | −0.0109 0.0167 −0.0001 | 7.51 | 37.329 | 14 |
| 212 | Si 65 | −0.0142 −0.0140 0.0002 | 7.28 | 36.567 | 14 |
| 213 | Si 65 | −0.0017 −0.0016 −0.0199 | 8.74 | 43.337 | 14 |
| 214 | Se 67 | −0.0109 0.0167 −0.0001 | 6.28 | 33.830 | 14 |
| 215 | Se 67 | −0.0142 −0.0140 0.0002 | 6.50 | 32.778 | 14 |
| 216 | Se 67 | −0.0017 −0.0016 −0.0199 | 7.80 | 39.655 | 14 |
| 217 | Se 69 | −0.0109 0.0167 −0.0001 | 7.02 | 35.080 | 14 |
| 218 | Se 69 | −0.0142 −0.0140 0.0002 | 7.54 | 36.340 | 14 |
| 219 | Se 69 | −0.0017 −0.0016 −0.0199 | 5.57 | 31.561 | 14 |
| 220 | Se 71 | −0.0109 0.0167 −0.0001 | 7.54 | 37.678 | 14 |
| 221 | Se 71 | −0.0142 −0.0140 0.0002 | 6.78 | 35.825 | 14 |
| 222 | Se 71 | −0.0017 −0.0016 −0.0199 | 7.46 | 35.191 | 14 |
| 223 | Y 73 | −0.0109 0.0167 −0.0001 | 4.09 | 19.813 | 14 |
| 224 | Y 73 | −0.0142 −0.0140 0.0002 | 2.73 | 13.862 | 14 |
| 225 | Y 73 | −0.0017 −0.0016 −0.0199 | 3.31 | 16.403 | 14 |
| 226 | Y 75 | −0.0109 0.0167 −0.0001 | 3.92 | 20.059 | 14 |
| 227 | Y 75 | −0.0142 −0.0140 0.0002 | 2.87 | 14.489 | 14 |
| 228 | Y 75 | −0.0017 −0.0016 −0.0199 | 3.22 | 15.451 | 14 |

## The run that the report quotes

```
DAV:   8    -0.614414280281E+03    0.26222E-04   -0.78409E-04  8415   0.115E-01    0.454E-02
DAV:   9    -0.614414221705E+03    0.58576E-04   -0.62899E-05  8460   0.622E-02    0.308E-02
DAV:  10    -0.614414255410E+03   -0.33706E-04   -0.79417E-05  8400   0.582E-02    0.141E-02
DAV:  11    -0.614414278483E+03   -0.23073E-04   -0.78427E-05  8340   0.370E-02    0.579E-03
DAV:  12    -0.614414289016E+03   -0.10533E-04   -0.22911E-06  4035   0.727E-03    0.320E-03
DAV:  13    -0.614414293154E+03   -0.41380E-05   -0.13375E-06  3930   0.509E-03    0.106E-03
DAV:  14    -0.614414293766E+03   -0.61215E-06   -0.67096E-07  3795   0.551E-03
   1 F= -.61441429E+03 E0= -.61441429E+03  d E =-.298881E-13
```

```
  FREE ENERGIE OF THE ION-ELECTRON SYSTEM (eV)
  ---------------------------------------------------
  free  energy   TOTEN  =      -614.41429377 eV

  energy  without entropy=     -614.41429377  energy(sigma->0) =     -614.41429377
 POSITION                                       TOTAL-FORCE (eV/Angst)
 -----------------------------------------------------------------------------------
      3.97534      0.99461      6.67012        -0.005721      0.009542      0.006662
     10.21629      0.98455      6.64354        -0.007345      0.015211      0.008452
      1.51510      0.68177      8.32623        -0.000208     -0.004603      0.001586
      7.75605      0.67171      8.29965         0.001101      0.003268      0.004871
      4.56495      3.41919      6.95588        -0.004394     -0.011393      0.006231
     10.80590      3.40913      6.92930        -0.000838     -0.007334      0.004941
      7.00194      5.74625     10.07665        -0.003173      0.002301      0.007745
      5.65446     -1.74019     10.15813        -0.001382      0.001662      0.007562
      6.63522      3.83797      5.21476        -0.021575      0.005299      0.001552
      5.28774     -3.64848      5.29624        -0.023890      0.002867      0.000120
      8.71117      0.12290      3.87819        -0.040931     -0.108240     -0.077009
      2.47023      0.13296      3.90477        -0.006087     -0.021218     -0.005493
      8.41068     -1.05726      6.76718        -0.023013     -0.004224      0.028946
      2.16973     -1.04720      6.79376        -0.010825     -0.002534      0.005763
      4.06796      2.01620      8.89107        -0.002611      0.002496     -0.004767
     10.30891      2.00614      8.86449        -0.002585      0.002737     -0.005654
      6.27601      1.63523     10.91900         0.001691     -0.008310      0.006493
     12.51695      1.62517     10.89242        -0.002402     -0.006697      0.003987
      6.32082      0.44688      2.62546         0.009856      0.001586     -0.005808
      4.97334     -7.03957      2.70694         0.000296      0.015641     -0.005274
      9.77836     -1.48003      8.99054         0.021039     -0.001508     -0.003004
      3.53742     -1.46997      9.01711         0.017490     -0.001126     -0.010866
      5.97895      2.23646      1.10814        -0.001707     -0.004791     -0.001954
      4.63146     -5.24998      1.18962        -0.001368      0.000997     -0.003173
      9.23210     -2.29221      4.44049        -0.194096      0.158647     -0.172185
      2.99116     -2.28215      4.46707        -0.016497      0.012631     -0.002735
      6.82345     -1.46538      4.61226         0.233308      0.014335     -0.198343
      8.17094      6.02107      4.53078         0.007203      0.000554      0.005498
      2.78118      2.71652      5.47815         0.021487     -0.010830      0.019356
      9.02213      2.70646      5.45157         0.022999     -0.006841      0.018110
      7.92620     -1.79792      2.33828        -0.099475     -0.197876     -0.668094
      1.68525     -1.78786      2.36486        -0.004757     -0.009438     -0.008512
      7.32150      6.76544      7.30264         0.031270      0.002889      0.003838
      5.97402     -0.72100      7.38412         0.028062      0.003491      0.005817
      7.09185     -2.87133      7.65562         0.000282     -0.001468      0.006773
      8.43933      4.61512      7.57414         0.001470      0.004622      0.003473
      7.43090     -4.69718      1.31075         0.001082      0.011127      0.005597
      8.77838      2.78927      1.22927        -0.000855      0.000823     -0.000287
      5.05254      2.60932      3.73383         0.027932     -0.016012     -0.001941
     11.29349      2.59926      3.70725         0.029635     -0.013595     -0.000602
      6.83102      4.12828      2.76859        -0.005343     -0.001014      0.001823
      5.48353     -3.35817      2.85007         0.001773      0.005076     -0.002506
      6.44439      1.42902      5.35077         0.003285      0.030820     -0.025773
      5.09691     -6.05742      5.43225         0.004129      0.025290     -0.022479
     10.37755      0.03062     10.74720        -0.005360     -0.005861      0.008798
      4.13660      0.04068     10.77378        -0.003601     -0.003684      0.004998
      7.01861      6.34309      0.86083         0.005383     -0.006913     -0.000061
      5.67112     -1.14335      0.94231         0.015378     -0.009921      0.005698
      7.30190     -3.86816     10.49998        -0.000286      0.000864     -0.002746
      8.64938      3.61829     10.41850        -0.000986     -0.002202     -0.005376
      5.19001      4.15252     10.39300         0.004434      0.003466     -0.005767
      3.84253     -3.33392     10.47448         0.003691     -0.000133     -0.008485
      4.19942      0.66827      1.49827         0.010260     -0.000835      0.006069
     10.44037      0.65821      1.47169         0.001215     -0.001805      0.005905
      1.18919      0.41516      0.51925        -0.002607     -0.002360      0.001025
      7.43013      0.40510      0.49267        -0.001790     -0.009796      0.007205
      4.89730      4.69431      0.62312        -0.018023      0.000540      0.024501
      3.54982     -2.79214      0.70460        -0.009035     -0.002990      0.016736
      8.61714     -1.52777     11.08986        -0.006002      0.004658     -0.009965
      9.96462      5.95868     11.00838        -0.005647      0.002505     -0.018451
      8.15757     -1.34322      3.80010         0.095444      0.139389      1.131150
      1.91833     -1.33156      3.84654         0.009987      0.011428      0.016582
      5.83257      0.53219      1.04423        -0.020286      0.013989     -0.012088
     12.07352      0.52213      1.01766         0.006537     -0.005220      0.002327
     10.23448     -1.64247     10.56725         0.004850     -0.005870     -0.027806
      3.99353     -1.63241     10.59383         0.000013     -0.002425     -0.003660
      7.43037     -1.11847      8.15547        -0.005079      0.010406     -0.042847
      8.77786      6.36798      8.07399        -0.019951      0.012771     -0.007430
      3.22005      2.41854      7.18617         0.002357      0.018351     -0.047354
      9.46100      2.40848      7.15959        -0.000773     -0.001401     -0.044811
      6.70569      2.59237      4.07599        -0.014028     -0.014500      0.047930
      5.35820     -4.89407      4.15747        -0.014614     -0.015182      0.044935
      4.02431      2.31628     11.11432        -0.000580     -0.010658     -0.011114
     10.26526      2.30622     11.08774         0.007426      0.005360     -0.012353
      5.82663     -3.38363      0.64896        -0.028451     -0.017902     -0.011805
      7.17411      4.10282      0.56748         0.005808      0.001068      0.009520
 -----------------------------------------------------------------------------------
    total drift:                                0.015670      0.021605     -0.032164
```

## Frequencies at the wave vectors that the supercell holds, in THz

(0.500, 0.500, 0.000): 0.99 1.02 1.17 1.20 1.39 1.46 1.55 1.73 1.75 1.87 2.03 2.09 2.24 2.43 2.56 2.58 2.67 2.85 3.00 3.12 3.23 3.29 3.44 3.52 3.59 3.63 3.73 3.85 4.10 4.15 4.26 4.36 4.39 4.78 4.89 5.12 5.22 5.49 5.69 5.80 6.09 6.22 6.28 6.41 6.97 7.13 7.39 7.62 7.70 7.83 7.88 8.19 8.29 8.48 8.54 8.66 8.82 8.97 9.59 9.73 9.87 10.04 10.13 10.22 10.40 10.62 10.67 10.98 11.19 11.35 11.44 11.48 11.60 11.74 11.78 12.00 12.02 12.18 12.45 12.61 12.84 13.23 14.00 14.20 14.22 14.47 14.61 14.77 14.83 15.12 15.26 15.40 15.71 15.80 16.89 19.12 20.22 20.40 20.67 21.15 21.20 21.66 21.94 22.05 22.51 22.65 22.69 22.94 23.54 24.23 24.68 29.80 30.08 30.81

Further known sources of error: the phonons' missing dipole–dipole term.
